# The filling of voids for F1-1: Zn4Cu5Si2

Its self-consistent runs, the preliminary ones and those for corrections included. Energies and band edges depend on the cutoff and k-points, and different programs and functionals share no zero
| Program | Functional | Cutoff (eV) | Cell | Å³/atom | k-points | Energy (eV) | Pressure (GPa) | Largest force (eV/Å) |
| --- | --- | --- | --- | --- | --- | --- | --- | --- |
| VASP | r2scan+rvv10 (spin) | 500 | Cu10Zn8Si4 | 12.663 | 10 | −209.38006 |  | 0.0866 |
| VASP | r2scan+rvv10 | 600 | Cu10Zn8Si4 | 12.672 | 14 | −209.31779 | 0.010 | 0.0170 |
| VASP | r2scan+rvv10 (spin) | 500 | Cu10Zn8Si4H1 | 12.143 | 8 | −212.18670 |  | 0.3905 |
| VASP | r2scan+rvv10 | 600 | Cu10Zn8Si4H1 | 12.229 | 12 | −212.28616 | −0.167 | 0.0060 |
| VASP | r2scan+rvv10 (spin) | 500 | Cu10Zn8Si4H1 | 12.136 | 8 | −212.10881 |  | 0.5133 |
| VASP | r2scan+rvv10 | 600 | Cu10Zn8Si4H1 | 12.201 | 12 | −212.28394 | 0.118 | 0.0086 |
| VASP | r2scan+rvv10 (spin) | 500 | Cu10Zn8Si4H1 | 12.229 | 8 | −212.16859 |  | 0.2075 |
| VASP | r2scan+rvv10 | 600 | Cu10Zn8Si4H1 | 12.254 | 26 | −212.11443 | −0.037 | 0.0118 |
| VASP | r2scan+rvv10 (spin) | 500 | Cu10Zn8Si4H1 | 12.254 | 30 | −212.17236 |  | 0.0662 |
| VASP | r2scan+rvv10 | 500 | Cu10Zn8Si4H1 | 12.254 | 30 | −212.17238 |  | 0.0668 |
| VASP | r2scan+rvv10 | 600 | Cu10Zn8Si4H1 | 12.254 | 53 | −212.03710 | −0.076 | 0.0669 |
| VASP | r2scan+rvv10 | 600 | Cu10Zn8Si4H1 | 12.223 | 53 | −212.05054 | −0.071 | 0.0016 |
| VASP | r2scan+rvv10 (spin) | 500 | Si8Cu30 | 11.723 | 4 | −389.61395 |  | 0.0376 |
| VASP | r2scan+rvv10 | 600 | Si8Cu30 | 11.544 | 4 | −389.44534 | 0.117 | 0.0029 |
| VASP | r2scan+rvv10 (spin) | 500 | Si8Cu30 | 11.544 | 8 | −389.62526 |  | 0.0401 |
| VASP | r2scan+rvv10 | 500 | Si8Cu30 | 11.544 | 8 | −389.62529 |  | 0.0396 |
| VASP | r2scan+rvv10 | 600 | Si8Cu30 | 11.544 | 10 | −389.33447 | −0.016 | 0.0331 |
| VASP | r2scan+rvv10 (spin) | 500 | Zn16Cu10 | 12.811 | 4 | −244.82243 |  | 0.0563 |
| VASP | r2scan+rvv10 | 600 | Zn16Cu10 | 12.660 | 4 | −244.75287 | 0.064 | 0.0014 |
| VASP | r2scan+rvv10 (spin) | 500 | Zn16Cu10 | 12.660 | 10 | −244.57433 |  | 0.0302 |
| VASP | r2scan+rvv10 | 500 | Zn16Cu10 | 12.660 | 10 | −244.57431 |  | 0.0291 |
| VASP | r2scan+rvv10 | 600 | Zn16Cu10 | 12.660 | 16 | −244.63625 | −0.765 | 0.0280 |
| VASP | r2scan+rvv10 (spin) | 500 | Si4H16 | 13.736 | 10 | −89.34451 |  | 0.0574 |
| VASP | r2scan+rvv10 | 600 | Si4H16 | 12.224 | 6 | −89.45381 | 0.112 | 0.0250 |
| VASP | r2scan+rvv10 | 600 | Si4H16 | 12.224 | 30 | −89.45343 | −0.008 | 0.0248 |
| VASP | r2scan+rvv10 | 600 | Cu10Zn8Si4H1 | 12.223 | 53 | −212.05971 | −0.009 | 0.0184 |
